# Local structure and the atoms' vibrations: Rb3SrCaCdCl9, polymorph S1112

The nominal charges in Rb3SrCaCdCl9 are Rb +1, Sr +2, Ca +2, Cd +2 and Cl -1.

Local structure and the atoms' vibrations of polymorph S1112: near contacts, from the learned potential's harmonic phonons
| Pair | Contacts in the primitive cell | Mean length (Å) | Static variance (Å²) | Thermal σ² at 20 K (Å²) | At 300 K | Range of lengths (Å) | Range of σ² at 300 K |
| --- | --- | --- | --- | --- | --- | --- | --- |
| Ca–Cl | 24 | 2.713 | 0.0008 | 0.0039 | 0.0087 | 2.674 to 2.773 | 0.0074 to 0.0115 |
| Rb–Cl | 91 | 3.438 | 0.0276 | 0.0096 | 0.0673 | 3.158 to 3.825 | 0.0170 to 0.4332 |
| Sr–Cl | 24 | 2.830 | 0.0005 | 0.0032 | 0.0080 | 2.795 to 2.887 | 0.0069 to 0.0099 |
| Cd–Cl | 24 | 2.616 | 0.0020 | 0.0034 | 0.0104 | 2.536 to 2.715 | 0.0064 to 0.0178 |

The atoms' vibrations in S1112, where β is the reduced partition function ratio for a nominal isotope one unit heavier than the element's mean mass
| Element | Kinetic energy at 300 K (meV) | Mean force constant (N/m) | 1000 ln β per mass unit at 300 K | At 600 K |
| --- | --- | --- | --- | --- |
| Cl | 40.53 | 50 | 1.86 | 0.47 |
| Ca | 41.98 | 104 | 3.02 | 0.77 |
| Rb | 39.13 | 24 | 0.16 | 0.04 |
| Sr | 40.32 | 109 | 0.67 | 0.17 |
| Cd | 39.80 | 92 | 0.35 | 0.09 |

Limits and warnings
The motion is harmonic, so the peaks are symmetric. These values have no error bar of their own. In a shaken cell the potential's harmonic forces are 0.99 times r²SCAN+rVV10's, and σ² goes as the inverse square root of that ratio when cold and as its inverse when hot.
In S1112 78% of the rms force at 300 K isn't harmonic, so its values at that temperature and above are rough.
For Rb in S1112 60% of the rms force isn't harmonic at 100 K, so that element's motion is rough from there.
No separate long-range electric term is added to the phonons, so the splitting of longitudinal from transverse optical modes is missing at Γ and rough near it.
The Rb–Cl shell has no clear end, as the next distance after 3.825 Å is 3.921 Å.
Neutrons are strongly absorbed by natural Cd, and that absorption is left out.

Wall time and hardware
The phonons, the pair distributions and the neutron spectra together, in the learned potential, for S1112 (60 atoms in the cell): 44 s on one H100 and 20 CPU cores, both shared with up to five other calculations.
